# Phonons of TaBr5 in DFT: LuTa3SeBr22

Calculated with VASP (r²SCAN+rVV10) and phonopy.

## The displacements

| Run | Atom | Displacement (Å) | Energy above the undisplaced cell (meV) | Restoring force over displacement (eV/Å²) | Electronic steps |
| --- | --- | --- | --- | --- | --- |
| 1 | Br 1 | 0.0000 0.0000 0.0200 | 1.07 | 5.197 | 10 |
| 2 | Br 1 | 0.0200 0.0000 0.0000 | 1.65 | 8.831 | 10 |
| 3 | Br 1 | 0.0000 0.0200 0.0000 | 0.58 | 2.256 | 10 |
| 4 | Br 3 | 0.0000 0.0000 0.0200 | 1.37 | 6.752 | 10 |
| 5 | Br 3 | 0.0200 0.0000 0.0000 | 0.89 | 4.572 | 10 |
| 6 | Br 3 | 0.0000 0.0200 0.0000 | 1.44 | 6.632 | 10 |
| 7 | Br 5 | 0.0000 0.0000 0.0200 | 1.39 | 6.820 | 10 |
| 8 | Br 5 | 0.0200 0.0000 0.0000 | 0.96 | 4.519 | 11 |
| 9 | Br 5 | 0.0000 0.0200 0.0000 | 1.43 | 6.596 | 10 |
| 10 | Br 7 | 0.0000 0.0167 0.0110 | 1.30 | 6.030 | 10 |
| 11 | Br 7 | 0.0200 0.0000 0.0000 | 0.75 | 4.226 | 10 |
| 12 | Br 9 | 0.0000 0.0000 0.0200 | 1.05 | 5.372 | 10 |
| 13 | Br 9 | 0.0200 0.0000 0.0000 | 1.77 | 8.262 | 10 |
| 14 | Br 9 | 0.0000 0.0200 0.0000 | 0.57 | 2.224 | 10 |
| 15 | Br 13 | 0.0000 0.0167 0.0110 | 1.31 | 6.090 | 10 |
| 16 | Br 13 | 0.0200 0.0000 0.0000 | 0.94 | 4.263 | 10 |
| 17 | Ta 81 | 0.0000 0.0000 0.0200 | 3.38 | 16.927 | 10 |
| 18 | Ta 81 | 0.0200 0.0000 0.0000 | 3.52 | 17.718 | 11 |
| 19 | Ta 81 | 0.0000 0.0200 0.0000 | 3.30 | 15.335 | 11 |
| 20 | Br 1 | 0.0000 0.0000 −0.0200 | 1.06 | 5.352 | 10 |
| 21 | Br 1 | −0.0200 0.0000 0.0000 | 1.80 | 8.358 | 10 |
| 22 | Br 1 | 0.0000 −0.0200 0.0000 | 0.36 | 2.368 | 10 |
| 23 | Br 3 | 0.0000 0.0000 −0.0200 | 1.39 | 7.025 | 10 |
| 24 | Br 3 | −0.0200 0.0000 0.0000 | 0.94 | 4.518 | 10 |
| 25 | Br 3 | 0.0000 −0.0200 0.0000 | 1.27 | 6.859 | 10 |
| 26 | Br 5 | 0.0000 0.0000 −0.0200 | 1.38 | 6.996 | 11 |
| 27 | Br 5 | −0.0200 0.0000 0.0000 | 0.88 | 4.575 | 10 |
| 28 | Br 5 | 0.0000 −0.0200 0.0000 | 1.27 | 6.868 | 10 |
| 29 | Br 7 | 0.0000 −0.0167 −0.0110 | 1.18 | 6.334 | 10 |
| 30 | Br 7 | −0.0200 0.0000 0.0000 | 0.93 | 4.237 | 10 |
| 31 | Br 9 | 0.0000 0.0000 −0.0200 | 1.08 | 5.198 | 10 |
| 32 | Br 9 | −0.0200 0.0000 0.0000 | 1.63 | 8.727 | 10 |
| 33 | Br 9 | 0.0000 −0.0200 0.0000 | 0.36 | 2.351 | 10 |
| 34 | Br 13 | 0.0000 −0.0167 −0.0110 | 1.21 | 6.389 | 11 |
| 35 | Br 13 | −0.0200 0.0000 0.0000 | 0.76 | 4.254 | 10 |
| 36 | Ta 81 | 0.0000 0.0000 −0.0200 | 3.40 | 16.938 | 10 |
| 37 | Ta 81 | −0.0200 0.0000 0.0000 | 3.57 | 17.719 | 10 |
| 38 | Ta 81 | 0.0000 −0.0200 0.0000 | 2.91 | 15.646 | 10 |

## The run that the report quotes

```
DAV:   4    -0.195768730856E+04    0.60343E+00   -0.39311E-01   992   0.145E+00    0.340E+00
DAV:   5    -0.195772639424E+04   -0.39086E-01   -0.17183E-01  1056   0.542E-01    0.662E-01
DAV:   6    -0.195772697166E+04   -0.57741E-03   -0.11119E-02  1024   0.147E-01    0.122E+00
DAV:   7    -0.195772669962E+04    0.27203E-03   -0.14069E-03  1072   0.634E-02    0.104E+00
DAV:   8    -0.195772673507E+04   -0.35446E-04   -0.27346E-04  1032   0.270E-02    0.301E-02
DAV:   9    -0.195772673524E+04   -0.16425E-06   -0.68725E-05  1048   0.119E-02    0.102E-01
DAV:  10    -0.195772673320E+04    0.20360E-05   -0.17732E-05   848   0.548E-03
   1 F= -.19577267E+04 E0= -.19577267E+04  d E =-.110120E-12
```

```
  FREE ENERGIE OF THE ION-ELECTRON SYSTEM (eV)
  ---------------------------------------------------
  free  energy   TOTEN  =     -1957.72673320 eV

  energy  without entropy=    -1957.72673320  energy(sigma->0) =    -1957.72673320
 POSITION                                       TOTAL-FORCE (eV/Angst)
 -----------------------------------------------------------------------------------
      2.84456      6.51308      1.45428         0.005367     -0.005826     -0.000848
      2.84456      6.51308      7.61258         0.006040     -0.005756     -0.001558
      9.17049     17.63426      1.47815         0.001186     -0.004507     -0.000300
      9.17049     17.63426      7.63644        -0.001894     -0.004142     -0.002844
      0.53987     17.62357      4.64111        -0.002324     -0.004458     -0.000164
      0.53987     17.62357     10.79941        -0.001852     -0.004867     -0.000624
     10.32094      4.67279      4.46049         0.003922     -0.000818     -0.006025
     10.32094      4.67279     10.61879         0.003828     -0.000962     -0.005820
      6.86648      6.51633      4.76927        -0.003735     -0.005304      0.000667
      6.86648      6.51633     10.92757        -0.005026     -0.005738      0.001464
      3.63054     15.85865      4.53343        -0.003054     -0.005321      0.000368
      3.63054     15.85865     10.69173        -0.004289     -0.005926     -0.000295
      5.86993      4.67279      1.45157        -0.003404      0.000392     -0.005650
      5.86993      4.67279      7.60987        -0.003231      0.001421     -0.005664
      9.10437     14.01836      1.38134        -0.005737      0.000296     -0.006835
      9.10437     14.01836      7.53964        -0.021404      0.002647     -0.021284
      9.31967      6.51308      1.62487         0.004268     -0.006292     -0.000221
      9.31967      6.51308      7.78316         0.006058     -0.006490      0.001330
      9.17049     10.40247      1.47815        -0.000379      0.006542     -0.001989
      9.17049     10.40247      7.63644        -0.053454      0.063737     -0.057221
      6.08372     12.17482      1.38902         0.000259      0.006220      0.002465
      6.08372     12.17482      7.54732        -0.108136      0.018841      0.074095
      5.93523      1.06758      1.56197         0.002388      0.004719     -0.000340
      5.93523      1.06758      7.72026         0.002383      0.004901     -0.000385
     10.25481      8.28868      4.55729         0.000087     -0.005073     -0.001141
     10.25481      8.28868     10.71559        -0.001126     -0.005382     -0.000630
     12.41033      1.06758      1.51718         0.002681      0.004366      0.000015
     12.41033      1.06758      7.67548         0.002655      0.004335     -0.000038
      2.69539     10.40247      1.60100         0.003325      0.003889     -0.000538
      2.69539     10.40247      7.75930         0.004580      0.000765     -0.003457
     10.25481      1.05689      4.55729        -0.001758      0.004388      0.000297
     10.25481      1.05689     10.71559        -0.001857      0.004330      0.000332
      0.39138      6.51633      4.46817        -0.004036     -0.006040     -0.000629
      0.39138      6.51633     10.62647        -0.003505     -0.006298     -0.000249
      3.77971      8.28868      4.68015        -0.002367     -0.003839     -0.000814
      3.77971      8.28868     10.83845        -0.002021     -0.004452     -0.000133
      0.39138      2.82924      4.46817        -0.004383      0.005855     -0.000905
      0.39138      2.82924     10.62647        -0.004425      0.005766     -0.000951
      0.53987     10.41316      4.64111         0.000416      0.008145     -0.003495
      0.53987     10.41316     10.79941        -0.000940      0.005110     -0.000723
      2.62927     14.01836      1.69781        -0.002493      0.000196      0.005827
      2.62927     14.01836      7.85610        -0.002397     -0.000017      0.003784
      3.77971      1.05689      4.68015        -0.001577      0.005014      0.000187
      3.77971      1.05689     10.83845        -0.001778      0.004703     -0.000083
      7.01497     17.62357      4.59633        -0.006293     -0.004638     -0.002993
      7.01497     17.62357     10.75463        -0.003188     -0.004305     -0.000334
      3.84583      4.67279      4.77695         0.003661      0.001147      0.006064
      3.84583      4.67279     10.93525         0.003588      0.000605      0.006209
     12.41033      8.27799      1.51718         0.002692     -0.004348     -0.000030
     12.41033      8.27799      7.67548         0.001638     -0.005596      0.001062
      3.63054     12.17807      4.53343         0.001876      0.006458      0.003864
      3.63054     12.17807     10.69173        -0.000909      0.006542      0.001896
      7.01497     10.41316      4.59633        -0.058059     -0.056881     -0.059888
      7.01497     10.41316     10.75463        -0.004796      0.002230     -0.002113
     12.55882     12.17482      1.69013         0.009192      0.005203      0.003972
     12.55882     12.17482      7.84842         0.011156      0.005337      0.005151
     10.10564     15.85865      4.70402        -0.013591     -0.005965      0.002369
     10.10564     15.85865     10.86231        -0.006224     -0.005797      0.001296
      5.93523      8.27799      1.56197         0.003120     -0.003765      0.000229
      5.93523      8.27799      7.72026         0.004070     -0.004349      0.002049
     12.34503      4.67279      1.62758        -0.003425     -0.000917      0.005405
     12.34503      4.67279      7.78587        -0.003328     -0.000922      0.005570
      0.60518     14.01836      4.53072         0.004835     -0.000093     -0.007812
      0.60518     14.01836     10.68902         0.004590     -0.000271     -0.005807
      9.31967      2.83249      1.62487         0.004832      0.005892      0.000469
      9.31967      2.83249      7.78316         0.004976      0.005905      0.000584
      6.08372     15.86191      1.38902         0.003080     -0.006033     -0.000262
      6.08372     15.86191      7.54732        -0.004274     -0.005884      0.000847
      6.86648      2.82924      4.76927        -0.004618      0.006081      0.001102
      6.86648      2.82924     10.92757        -0.004653      0.006029      0.001064
     12.55882     15.86191      1.69013         0.005334     -0.005954      0.001335
     12.55882     15.86191      7.84842         0.006413     -0.006519      0.001936
      7.08028     14.01836      4.70672        -0.014233     -0.002766     -0.009895
      7.08028     14.01836     10.86502         0.001300     -0.000345      0.004775
     10.10564     12.17807      4.70402        -0.109670     -0.006194      0.068313
     10.10564     12.17807     10.86231        -0.008918      0.005552      0.003873
      2.69539     17.63426      1.60100         0.002380     -0.004051     -0.000527
      2.69539     17.63426      7.75930         0.001942     -0.004380     -0.000183
      2.84456      2.83249      1.45428         0.005025      0.006076     -0.000696
      2.84456      2.83249      7.61258         0.005179      0.006213     -0.000761
      8.07241     11.94806      6.12121         0.355687     -0.009444     -0.018947
      8.09241     11.94806     12.27951         0.016919     -0.010402      0.001670
      8.09241     16.08867      6.12121         0.039134      0.010548      0.024592
      8.09241     16.08867     12.27951         0.007303      0.010425      0.001533
      1.61731     11.94806      3.11623        -0.018036     -0.012052     -0.003711
      1.61731     11.94806      9.27453        -0.016872     -0.008838     -0.002674
     11.33289      6.74309      3.04206        -0.003531      0.014343      0.003564
     11.33289      6.74309      9.20036        -0.003578      0.014167     -0.001679
     11.33289      2.60248      3.04206        -0.001424     -0.009355      0.000521
     11.33289      2.60248      9.20036        -0.001437     -0.008881      0.000405
      1.61731     16.08867      3.11623        -0.002855      0.007845      0.000034
      1.61731     16.08867      9.27453        -0.002717      0.012947      0.000250
      4.85779      2.60248      0.03709        -0.001358     -0.011093     -0.000372
      4.85779      2.60248      6.19538        -0.001800     -0.012053     -0.000539
      4.85779      6.74309      0.03709        -0.001978      0.008077     -0.001650
      4.85779      6.74309      6.19538        -0.005019      0.005400     -0.000112
 -----------------------------------------------------------------------------------
    total drift:                               -0.000402     -0.000005      0.000128
```

## Frequencies at the wave vectors that the supercell holds, in THz

(0.500, 0.000, 0.000): 0.76 0.76 0.83 0.83 0.93 0.93 0.98 0.98 1.06 1.06 1.09 1.09 1.09 1.09 1.15 1.15 1.16 1.16 1.20 1.20 1.21 1.21 1.22 1.22 1.40 1.40 1.45 1.45 1.50 1.50 1.51 1.51 1.53 1.53 1.57 1.57 1.60 1.60 1.65 1.65 2.06 2.06 2.09 2.09 2.13 2.13 2.15 2.15 2.17 2.17 2.21 2.21 2.34 2.34 2.42 2.42 2.51 2.51 2.55 2.55 2.56 2.56 2.57 2.57 2.86 2.86 2.88 2.88 3.01 3.01 3.03 3.03 3.22 3.22 3.23 3.23 3.41 3.41 3.41 3.41 3.44 3.44 3.46 3.46 3.49 3.49 3.51 3.51 3.66 3.66 3.68 3.68 3.94 3.94 3.94 3.94 4.48 4.48 4.49 4.49 4.54 4.54 4.55 4.55 4.57 4.57 4.62 4.62 5.03 5.03 5.03 5.03 6.53 6.53 6.55 6.55 6.58 6.58 6.59 6.59 6.96 6.96 7.02 7.02 7.32 7.32 7.37 7.37 7.43 7.43 7.48 7.48 7.56 7.56 7.69 7.69 7.73 7.73 7.76 7.76 7.93 7.93 8.15 8.15

Further known sources of error: the phonons' missing dipole–dipole term.
